# Phonons of CaF2 in DFT: Ca3Cr2Ga2O3F18

Calculated with VASP (r²SCAN+rVV10) and phonopy.

## The displacements

| Run | Atom | Displacement (Å) | Energy above the undisplaced cell (meV) | Restoring force over displacement (eV/Å²) | Electronic steps |
| --- | --- | --- | --- | --- | --- |
| 1 | F 1 | −0.0053 −0.0107 −0.0160 | 1.63 | 5.743 | 9 |
| 2 | Ca 41 | −0.0053 −0.0107 −0.0160 | 2.28 | 9.000 | 9 |
| 3 | F 1 | 0.0053 0.0107 0.0160 | 1.66 | 5.928 | 9 |
| 4 | Ca 41 | 0.0053 0.0107 0.0160 | 2.28 | 9.011 | 9 |

## The run that the report quotes

```
DAV:   3    -0.603500002296E+03    0.16409E-01   -0.80264E-02   984   0.139E+00    0.252E+00
DAV:   4    -0.603494567827E+03    0.54345E-02   -0.11443E-02   952   0.437E-01    0.931E-01
DAV:   5    -0.603491560029E+03    0.30078E-02   -0.17816E-02   944   0.366E-01    0.204E-01
DAV:   6    -0.603491678320E+03   -0.11829E-03   -0.17519E-03   912   0.211E-01    0.129E-01
DAV:   7    -0.603491686992E+03   -0.86723E-05   -0.85389E-05   976   0.484E-02    0.347E-02
DAV:   8    -0.603491691047E+03   -0.40550E-05   -0.41319E-05   904   0.259E-02    0.150E-02
DAV:   9    -0.603491690316E+03    0.73069E-06   -0.22251E-06   464   0.109E-02
   1 F= -.60349169E+03 E0= -.60349169E+03  d E =-.110728E-15
```

```
  FREE ENERGIE OF THE ION-ELECTRON SYSTEM (eV)
  ---------------------------------------------------
  free  energy   TOTEN  =      -603.49169032 eV

  energy  without entropy=     -603.49169032  energy(sigma->0) =     -603.49169032
 POSITION                                       TOTAL-FORCE (eV/Angst)
 -----------------------------------------------------------------------------------
     -9.47354     -9.47354     -4.06009         0.009365      0.013530      0.017472
     -1.35336    -12.18027     -4.06009        -0.000721      0.013311      0.017778
     -1.35336     -9.47354     -1.35336        -0.001047     -0.002879     -0.004167
     -4.06009    -12.18027     -6.76682        -0.002502      0.002065      0.000981
     -4.06009     -9.47354     -4.06009         0.004800     -0.000289      0.001461
     -4.06009     -6.76681     -1.35336        -0.007011     -0.000605     -0.000155
      1.35336     -4.06009     -4.06009         0.006637      0.006334      0.014880
     -6.76682     -6.76682      1.35336        -0.002834     -0.003003     -0.010189
      4.06009     -4.06009     -1.35336        -0.002254      0.001708     -0.001984
      1.35336     -6.76682     -6.76682         0.002168     -0.005218      0.000890
      1.35336    -12.18027     -6.76682         0.003981      0.008602      0.012979
      1.35336     -9.47354     -4.06009        -0.001206     -0.007536     -0.000803
      1.35336     -6.76682     -1.35336        -0.000375      0.002908     -0.003882
     -1.35336     -9.47354     -6.76681         0.000292      0.000692      0.000956
     -1.35336     -6.76682     -4.06009         0.000379     -0.001661      0.002420
     -1.35336     -4.06009     -1.35336         0.000495      0.001977     -0.001647
     -4.06009     -4.06009      1.35336         0.001665     -0.000383     -0.006205
      4.06009     -9.47354     -6.76682        -0.001471      0.000282      0.003849
      4.06009     -6.76681     -4.06009         0.001627     -0.000534     -0.000885
     -4.06009     -6.76682     -6.76682        -0.000588     -0.000787     -0.002156
     -6.76681     -6.76682     -1.35336         0.012420      0.016354      0.020466
      1.35336     -9.47354     -1.35336        -0.002757     -0.003113     -0.010108
     -1.35336    -12.18027     -6.76681         0.006445      0.006387      0.014675
     -1.35336     -9.47354     -4.06009         0.002240     -0.005319      0.000963
     -1.35336     -6.76682     -1.35336        -0.002211      0.001489     -0.001988
     -4.06009     -9.47354     -6.76682         0.001637     -0.000632     -0.000915
     -4.06009     -6.76682      1.35336        -0.001034     -0.003064     -0.004140
     -6.76682     -9.47354     -4.06009         0.000590      0.011955      0.016544
     -4.06009    -12.18027     -4.06009         0.004821     -0.000450      0.001446
     -4.06009     -9.47354     -1.35336        -0.002411      0.002040      0.000954
     -4.06009     -4.06009     -1.35336        -0.000562     -0.000876     -0.002083
      4.06009     -6.76682     -1.35336         0.000548      0.001758     -0.001688
      1.35336     -9.47354     -6.76682         0.000422     -0.001707      0.002413
      1.35336     -6.76682     -4.06009         0.000366      0.000501      0.000981
      1.35336     -4.06009     -1.35336        -0.000378      0.002866     -0.003890
     -1.35336     -6.76681     -6.76681        -0.001148     -0.007618     -0.000846
     -4.06009     -6.76682     -4.06009        -0.001398      0.000088      0.003888
      6.76681     -6.76682     -4.06009         0.001770     -0.000608     -0.006225
      4.06009     -9.47354     -9.47354        -0.006935     -0.000701     -0.000167
     -1.35336     -4.06009     -4.06009         0.004168      0.008676      0.012860
     -8.11483     -8.10949     -2.69069        -0.048225     -0.096194     -0.144576
      0.00000    -10.82690     -2.70673        -0.002345      0.023128      0.022965
     -0.00000     -8.12018     -0.00000         0.018241     -0.007160      0.016540
     -2.70673    -10.82690     -5.41345        -0.007899      0.002566     -0.011796
     -2.70673     -8.12018     -2.70673         0.001267      0.000907     -0.001705
     -2.70673     -5.41345     -0.00000         0.001529      0.000682      0.004963
     -5.41345     -8.12018     -0.00000         0.018342     -0.007409      0.016652
     -8.12018    -10.82690     -5.41345        -0.002084      0.023182      0.022686
      2.70673     -8.12018     -8.12018         0.001442      0.001017     -0.001550
      2.70673     -5.41345     -5.41345        -0.007904      0.002298     -0.011702
     -5.41345     -5.41345     -2.70673         0.013417      0.011522     -0.012863
      2.70673     -8.12018     -2.70673         0.000537      0.000930      0.007281
      0.00000    -10.82690     -8.12018        -0.003053     -0.009066      0.001720
     -0.00000     -8.12018     -5.41345        -0.001469      0.007584     -0.004282
      0.00000     -5.41345     -2.70673        -0.002951     -0.009195      0.001492
      0.00000     -2.70673     -0.00000         0.000290      0.000722      0.007448
     -5.41345     -8.12018     -5.41345        -0.010968     -0.007057      0.004904
      5.41345     -8.12018     -5.41345        -0.011081     -0.007250      0.004847
      5.41345     -5.41345     -2.70673         0.001636      0.000785      0.004862
     -2.70673     -5.41345     -5.41345         0.013283      0.011467     -0.012621
 -----------------------------------------------------------------------------------
    total drift:                                0.000257     -0.000058     -0.000185
```

## Frequencies at the wave vectors that the supercell holds, in THz

(−0.100, 0.200, 0.300): 3.91 4.15 7.13 7.19 7.33 7.92 9.94 10.39 12.96

(−0.450, −0.100, −0.150): 4.17 4.41 6.89 8.00 8.36 8.85 9.08 10.13 12.11

(0.500, 0.000, 0.500): 4.44 5.70 5.70 5.88 5.88 9.87 10.39 10.39 12.11

(0.250, −0.500, −0.250): 5.00 5.21 6.14 7.87 7.87 8.67 8.67 10.85 11.54

(−0.400, −0.200, 0.200): 5.07 5.57 5.72 7.37 8.10 8.43 9.14 10.73 11.75

Further known sources of error: the electrons' incomplete convergence; the phonons' missing dipole–dipole term.
